# Local structure and the atoms' vibrations: Sr3V5F26, polymorph S33

The nominal charges in Sr3V5F26 are Sr +2, V +4 and F -1.

Local structure and the atoms' vibrations of polymorph S33: near contacts, from the learned potential's harmonic phonons
| Pair | Contacts in the primitive cell | Mean length (Å) | Static variance (Å²) | Thermal σ² at 20 K (Å²) | At 300 K | Range of lengths (Å) | Range of σ² at 300 K |
| --- | --- | --- | --- | --- | --- | --- | --- |
| V–F | 30 | 1.844 | 0.0062 | 0.0022 | 0.0028 | 1.716 to 1.989 | 0.0018 to 0.0048 |
| Sr–F from 2.40 Å | 23 | 2.522 | 0.0082 | 0.0045 | 0.0131 | 2.396 to 2.785 | 0.0069 to 0.0390 |
| Sr–F from 3.04 Å | 1 | 3.045 | 0.0000 | 0.0105 | 0.0644 | 3.045 to 3.045 | 0.0644 to 0.0644 |

The atoms' vibrations in S33, where β is the reduced partition function ratio for a nominal isotope one unit heavier than the element's mean mass
| Element | Kinetic energy at 300 K (meV) | Mean force constant (N/m) | 1000 ln β per mass unit at 300 K | At 600 K |
| --- | --- | --- | --- | --- |
| F | 47.79 | 151 | 17.43 | 4.70 |
| V | 51.78 | 596 | 9.68 | 2.65 |
| Sr | 40.26 | 105 | 0.65 | 0.16 |

Limits and warnings
The motion is harmonic, so the peaks are symmetric. These values have no error bar of their own.
For these phonons DFT's structure of S33 was relaxed afresh in the learned potential, which changed it by 4.2% in volume and up to 0.83 Å in an atom's place. The phonons are those of the result, which can differ from the search's structure too.
The potential has no spins, so magnetic order, its heat capacity and its coupling to the lattice are left out.
In S33 52% of the rms force at 600 K isn't harmonic, so its values at that temperature and above are rough.
For F in S33 43% of the rms force isn't harmonic at 300 K, so that element's motion is rough from there.
No separate long-range electric term is added to the phonons, so the splitting of longitudinal from transverse optical modes is missing at Γ and rough near it.

Wall time and hardware
The phonons, the pair distributions and the neutron spectra together, in the learned potential, for S33 (34 atoms in the cell): 59 s on one H100 and 20 CPU cores, both shared with up to five other calculations.


Relaxed in the learned potential, S33 has the same structure as S42 and S4, with no atom over 0.01 Å from its counterpart. So
  these values are that one structure's, and can't tell those polymorphs apart.